# Phonons of S36 in DFT: Ca9Ge4Kr5O27

Calculated with VASP (r²SCAN+rVV10) and phonopy.

## The displacements

| Run | Atom | Displacement (Å) | Energy above the undisplaced cell (meV) | Restoring force over displacement (eV/Å²) | Electronic steps |
| --- | --- | --- | --- | --- | --- |
| 1 | O 1 | −0.0111 −0.0166 −0.0001 | 6.48 | 33.087 | 5 |
| 2 | O 1 | −0.0118 0.0162 0.0000 | 6.27 | 31.045 | 5 |
| 3 | O 1 | 0.0011 0.0037 −0.0196 | 2.01 | 11.707 | 5 |
| 4 | O 3 | −0.0111 −0.0166 −0.0001 | 1.83 | 8.887 | 5 |
| 5 | O 3 | −0.0118 0.0162 0.0000 | 0.78 | 4.075 | 5 |
| 6 | O 3 | 0.0011 0.0037 −0.0196 | 4.56 | 22.859 | 5 |
| 7 | O 5 | −0.0111 −0.0166 −0.0001 | 1.95 | 9.883 | 5 |
| 8 | O 5 | −0.0118 0.0162 0.0000 | 2.88 | 13.787 | 5 |
| 9 | O 5 | 0.0011 0.0037 −0.0196 | 2.66 | 13.168 | 5 |
| 10 | O 7 | −0.0111 −0.0166 −0.0001 | 1.58 | 8.115 | 5 |
| 11 | O 7 | −0.0118 0.0162 0.0000 | 0.82 | 4.060 | 5 |
| 12 | O 7 | 0.0011 0.0037 −0.0196 | 5.39 | 26.703 | 5 |
| 13 | O 9 | −0.0111 −0.0166 −0.0001 | 2.20 | 10.778 | 5 |
| 14 | O 9 | −0.0118 0.0162 0.0000 | 2.39 | 12.598 | 5 |
| 15 | O 9 | 0.0011 0.0037 −0.0196 | 3.19 | 15.584 | 5 |
| 16 | O 11 | −0.0111 −0.0166 −0.0001 | 3.84 | 18.974 | 5 |
| 17 | O 11 | −0.0118 0.0162 0.0000 | 1.45 | 6.602 | 5 |
| 18 | O 11 | 0.0011 0.0037 −0.0196 | 2.26 | 11.813 | 5 |
| 19 | O 13 | −0.0111 −0.0166 −0.0001 | 8.81 | 42.600 | 5 |
| 20 | O 13 | −0.0118 0.0162 0.0000 | 5.11 | 27.727 | 5 |
| 21 | O 13 | 0.0011 0.0037 −0.0196 | 1.05 | 5.928 | 5 |
| 22 | O 15 | −0.0111 −0.0166 −0.0001 | 4.65 | 23.847 | 5 |
| 23 | O 15 | −0.0118 0.0162 0.0000 | 14.05 | 71.477 | 5 |
| 24 | O 15 | 0.0011 0.0037 −0.0196 | 2.38 | 11.900 | 5 |
| 25 | O 17 | −0.0111 −0.0166 −0.0001 | 1.91 | 9.523 | 5 |
| 26 | O 17 | −0.0118 0.0162 0.0000 | 3.00 | 15.071 | 5 |
| 27 | O 17 | 0.0011 0.0037 −0.0196 | 4.41 | 21.830 | 5 |
| 28 | O 19 | −0.0111 −0.0166 −0.0001 | 8.55 | 44.118 | 5 |
| 29 | O 19 | −0.0118 0.0162 0.0000 | 3.64 | 18.749 | 5 |
| 30 | O 19 | 0.0011 0.0037 −0.0196 | 0.87 | 4.105 | 5 |
| 31 | O 21 | −0.0111 −0.0166 −0.0001 | 1.41 | 6.784 | 5 |
| 32 | O 21 | −0.0118 0.0162 0.0000 | 5.07 | 25.375 | 5 |
| 33 | O 21 | 0.0011 0.0037 −0.0196 | 1.17 | 6.425 | 5 |
| 34 | O 23 | −0.0111 −0.0166 −0.0001 | 4.62 | 23.232 | 5 |
| 35 | O 23 | −0.0118 0.0162 0.0000 | 5.16 | 26.004 | 5 |
| 36 | O 23 | 0.0011 0.0037 −0.0196 | 1.52 | 7.376 | 5 |
| 37 | O 25 | −0.0111 −0.0166 −0.0001 | 7.83 | 38.374 | 5 |
| 38 | O 25 | −0.0118 0.0162 0.0000 | 4.28 | 20.329 | 5 |
| 39 | O 25 | 0.0011 0.0037 −0.0196 | 1.08 | 5.092 | 5 |
| 40 | O 27 | −0.0111 −0.0166 −0.0001 | 1.28 | 6.941 | 5 |
| 41 | O 27 | −0.0118 0.0162 0.0000 | 4.76 | 23.658 | 5 |
| 42 | O 27 | 0.0011 0.0037 −0.0196 | 1.50 | 7.023 | 5 |
| 43 | O 29 | −0.0111 −0.0166 −0.0001 | 2.70 | 13.389 | 5 |
| 44 | O 29 | −0.0118 0.0162 0.0000 | 1.89 | 9.413 | 5 |
| 45 | O 29 | 0.0011 0.0037 −0.0196 | 2.34 | 11.685 | 5 |
| 46 | O 31 | −0.0111 −0.0166 −0.0001 | 3.62 | 17.283 | 5 |
| 47 | O 31 | −0.0118 0.0162 0.0000 | 11.99 | 62.680 | 5 |
| 48 | O 31 | 0.0011 0.0037 −0.0196 | 1.43 | 6.561 | 5 |
| 49 | O 33 | −0.0111 −0.0166 −0.0001 | 4.64 | 22.646 | 5 |
| 50 | O 33 | −0.0118 0.0162 0.0000 | 1.83 | 8.917 | 5 |
| 51 | O 33 | 0.0011 0.0037 −0.0196 | 1.48 | 6.282 | 5 |
| 52 | O 35 | −0.0111 −0.0166 −0.0001 | 2.94 | 14.799 | 5 |
| 53 | O 35 | −0.0118 0.0162 0.0000 | 1.86 | 9.067 | 5 |
| 54 | O 35 | 0.0011 0.0037 −0.0196 | 2.14 | 10.740 | 5 |
| 55 | O 37 | −0.0111 −0.0166 −0.0001 | 3.30 | 17.344 | 5 |
| 56 | O 37 | −0.0118 0.0162 0.0000 | 11.59 | 55.377 | 5 |
| 57 | O 37 | 0.0011 0.0037 −0.0196 | 1.07 | 5.787 | 5 |
| 58 | O 39 | −0.0111 −0.0166 −0.0001 | 9.70 | 49.451 | 5 |
| 59 | O 39 | −0.0118 0.0162 0.0000 | 5.47 | 25.494 | 5 |
| 60 | O 39 | 0.0011 0.0037 −0.0196 | 1.07 | 5.999 | 5 |
| 61 | O 41 | −0.0111 −0.0166 −0.0001 | 1.90 | 9.516 | 5 |
| 62 | O 41 | −0.0118 0.0162 0.0000 | 4.79 | 23.998 | 5 |
| 63 | O 41 | 0.0011 0.0037 −0.0196 | 1.15 | 4.879 | 5 |
| 64 | O 43 | −0.0111 −0.0166 −0.0001 | 4.48 | 22.550 | 5 |
| 65 | O 43 | −0.0118 0.0162 0.0000 | 3.11 | 15.430 | 5 |
| 66 | O 43 | 0.0011 0.0037 −0.0196 | 1.34 | 6.479 | 5 |
| 67 | O 45 | −0.0111 −0.0166 −0.0001 | 3.38 | 16.587 | 5 |
| 68 | O 45 | −0.0118 0.0162 0.0000 | 5.80 | 28.946 | 5 |
| 69 | O 45 | 0.0011 0.0037 −0.0196 | 1.16 | 5.776 | 5 |
| 70 | O 47 | −0.0111 −0.0166 −0.0001 | 4.91 | 24.652 | 5 |
| 71 | O 47 | −0.0118 0.0162 0.0000 | 2.63 | 13.169 | 5 |
| 72 | O 47 | 0.0011 0.0037 −0.0196 | 1.35 | 6.721 | 5 |
| 73 | O 49 | −0.0111 −0.0166 −0.0001 | 1.52 | 7.538 | 5 |
| 74 | O 49 | −0.0118 0.0162 0.0000 | 2.07 | 10.196 | 5 |
| 75 | O 49 | 0.0011 0.0037 −0.0196 | 5.18 | 26.047 | 5 |
| 76 | O 51 | −0.0111 −0.0166 −0.0001 | 4.18 | 21.036 | 5 |
| 77 | O 51 | −0.0118 0.0162 0.0000 | 1.21 | 6.379 | 5 |
| 78 | O 51 | 0.0011 0.0037 −0.0196 | 2.34 | 11.025 | 5 |
| 79 | O 53 | −0.0111 −0.0166 −0.0001 | 4.83 | 24.345 | 5 |
| 80 | O 53 | −0.0118 0.0162 0.0000 | 12.86 | 62.584 | 5 |
| 81 | O 53 | 0.0011 0.0037 −0.0196 | 2.45 | 12.220 | 5 |
| 82 | Ca 55 | −0.0111 −0.0166 −0.0001 | 1.67 | 8.522 | 5 |
| 83 | Ca 55 | −0.0118 0.0162 0.0000 | 1.80 | 8.980 | 5 |
| 84 | Ca 55 | 0.0011 0.0037 −0.0196 | 1.72 | 8.407 | 5 |
| 85 | Ca 57 | −0.0111 −0.0166 −0.0001 | 2.42 | 12.330 | 5 |
| 86 | Ca 57 | −0.0118 0.0162 0.0000 | 1.67 | 8.288 | 5 |
| 87 | Ca 57 | 0.0011 0.0037 −0.0196 | 1.35 | 7.070 | 5 |
| 88 | Ca 59 | −0.0111 −0.0166 −0.0001 | 2.04 | 10.226 | 5 |
| 89 | Ca 59 | −0.0118 0.0162 0.0000 | 1.76 | 8.833 | 5 |
| 90 | Ca 59 | 0.0011 0.0037 −0.0196 | 1.79 | 9.263 | 5 |
| 91 | Ca 61 | −0.0111 −0.0166 −0.0001 | 1.77 | 9.417 | 5 |
| 92 | Ca 61 | −0.0118 0.0162 0.0000 | 1.35 | 6.587 | 5 |
| 93 | Ca 61 | 0.0011 0.0037 −0.0196 | 1.32 | 6.841 | 5 |
| 94 | Ca 63 | −0.0111 −0.0166 −0.0001 | 2.73 | 13.582 | 5 |
| 95 | Ca 63 | −0.0118 0.0162 0.0000 | 1.58 | 8.004 | 5 |
| 96 | Ca 63 | 0.0011 0.0037 −0.0196 | 1.73 | 8.514 | 5 |
| 97 | Ca 65 | −0.0111 −0.0166 −0.0001 | 1.00 | 4.894 | 5 |
| 98 | Ca 65 | −0.0118 0.0162 0.0000 | 1.70 | 8.551 | 5 |
| 99 | Ca 65 | 0.0011 0.0037 −0.0196 | 1.52 | 7.886 | 5 |
| 100 | Ca 67 | −0.0111 −0.0166 −0.0001 | 1.31 | 6.344 | 5 |
| 102 | Ca 67 | 0.0011 0.0037 −0.0196 | 1.37 | 7.127 | 5 |
| 103 | Ca 69 | −0.0111 −0.0166 −0.0001 | 1.70 | 8.760 | 5 |
| 104 | Ca 69 | −0.0118 0.0162 0.0000 | 1.80 | 8.849 | 5 |
| 105 | Ca 69 | 0.0011 0.0037 −0.0196 | 1.64 | 8.795 | 5 |
| 106 | Ca 71 | −0.0111 −0.0166 −0.0001 | 2.11 | 10.391 | 5 |
| 107 | Ca 71 | −0.0118 0.0162 0.0000 | 1.16 | 5.920 | 5 |
| 108 | Ca 71 | 0.0011 0.0037 −0.0196 | 1.35 | 6.497 | 5 |
| 109 | Ge 73 | −0.0111 −0.0166 −0.0001 | 8.11 | 38.606 | 5 |
| 110 | Ge 73 | −0.0118 0.0162 0.0000 | 8.43 | 44.282 | 5 |
| 111 | Ge 73 | 0.0011 0.0037 −0.0196 | 7.95 | 39.576 | 5 |
| 112 | Ge 75 | −0.0111 −0.0166 −0.0001 | 6.87 | 34.549 | 5 |
| 113 | Ge 75 | −0.0118 0.0162 0.0000 | 9.07 | 48.665 | 5 |
| 114 | Ge 75 | 0.0011 0.0037 −0.0196 | 7.80 | 38.826 | 5 |
| 115 | Ge 77 | −0.0111 −0.0166 −0.0001 | 7.32 | 36.497 | 5 |
| 116 | Ge 77 | −0.0118 0.0162 0.0000 | 7.16 | 37.495 | 5 |
| 117 | Ge 77 | 0.0011 0.0037 −0.0196 | 6.09 | 32.295 | 5 |
| 118 | Ge 79 | −0.0111 −0.0166 −0.0001 | 7.05 | 33.200 | 5 |
| 119 | Ge 79 | −0.0118 0.0162 0.0000 | 7.23 | 34.980 | 5 |
| 120 | Ge 79 | 0.0011 0.0037 −0.0196 | 6.46 | 31.683 | 5 |
| 121 | Kr 81 | −0.0111 −0.0166 −0.0001 | 0.26 | 1.149 | 5 |
| 122 | Kr 81 | −0.0118 0.0162 0.0000 | 0.24 | 1.380 | 5 |
| 123 | Kr 81 | 0.0011 0.0037 −0.0196 | 0.23 | 1.007 | 5 |
| 124 | Kr 83 | −0.0111 −0.0166 −0.0001 | 0.13 | 0.573 | 5 |
| 125 | Kr 83 | −0.0118 0.0162 0.0000 | 0.13 | 0.520 | 5 |
| 126 | Kr 83 | 0.0011 0.0037 −0.0196 | 0.07 | 0.543 | 5 |
| 127 | Kr 85 | −0.0111 −0.0166 −0.0001 | 0.08 | 0.611 | 5 |
| 128 | Kr 85 | −0.0118 0.0162 0.0000 | 0.20 | 0.612 | 5 |
| 129 | Kr 85 | 0.0011 0.0037 −0.0196 | 0.19 | 0.670 | 5 |
| 130 | Kr 87 | −0.0111 −0.0166 −0.0001 | 0.06 | 0.591 | 5 |
| 131 | Kr 87 | −0.0118 0.0162 0.0000 | 0.20 | 0.600 | 5 |
| 132 | Kr 87 | 0.0011 0.0037 −0.0196 | 0.21 | 0.597 | 5 |
| 133 | Kr 89 | −0.0111 −0.0166 −0.0001 | 0.11 | 0.871 | 5 |
| 134 | Kr 89 | −0.0118 0.0162 0.0000 | 0.22 | 0.739 | 5 |
| 135 | Kr 89 | 0.0011 0.0037 −0.0196 | 0.22 | 0.767 | 5 |
| 136 | O 1 | 0.0111 0.0166 0.0001 | 6.19 | 30.370 | 5 |
| 137 | O 1 | 0.0118 −0.0162 −0.0000 | 6.67 | 33.735 | 5 |
| 138 | O 1 | −0.0011 −0.0037 0.0196 | 2.50 | 10.873 | 5 |
| 139 | O 3 | 0.0111 0.0166 0.0001 | 1.73 | 8.917 | 5 |
| 140 | O 3 | 0.0118 −0.0162 −0.0000 | 0.86 | 4.142 | 5 |
| 141 | O 3 | −0.0011 −0.0037 0.0196 | 4.97 | 24.820 | 5 |
| 142 | O 5 | 0.0111 0.0166 0.0001 | 2.04 | 9.999 | 5 |
| 143 | O 5 | 0.0118 −0.0162 −0.0000 | 2.58 | 13.495 | 5 |
| 144 | O 5 | −0.0011 −0.0037 0.0196 | 2.56 | 12.950 | 5 |
| 145 | O 7 | 0.0111 0.0166 0.0001 | 1.66 | 8.067 | 5 |
| 146 | O 7 | 0.0118 −0.0162 −0.0000 | 0.80 | 4.093 | 5 |
| 147 | O 7 | −0.0011 −0.0037 0.0196 | 4.83 | 24.469 | 5 |
| 148 | O 9 | 0.0111 0.0166 0.0001 | 2.08 | 10.600 | 5 |
| 149 | O 9 | 0.0118 −0.0162 −0.0000 | 2.70 | 12.884 | 5 |
| 150 | O 9 | −0.0011 −0.0037 0.0196 | 3.13 | 15.997 | 5 |
| 151 | O 11 | 0.0111 0.0166 0.0001 | 3.54 | 17.916 | 5 |
| 152 | O 11 | 0.0118 −0.0162 −0.0000 | 1.25 | 6.900 | 5 |
| 153 | O 11 | −0.0011 −0.0037 0.0196 | 2.50 | 12.005 | 5 |
| 154 | O 13 | 0.0111 0.0166 0.0001 | 9.27 | 47.974 | 5 |
| 155 | O 13 | 0.0118 −0.0162 −0.0000 | 5.61 | 26.001 | 5 |
| 156 | O 13 | −0.0011 −0.0037 0.0196 | 1.41 | 6.387 | 5 |
| 157 | O 15 | 0.0111 0.0166 0.0001 | 4.99 | 24.393 | 5 |
| 158 | O 15 | 0.0118 −0.0162 −0.0000 | 12.72 | 62.566 | 5 |
| 159 | O 15 | −0.0011 −0.0037 0.0196 | 2.49 | 12.445 | 5 |
| 160 | O 17 | 0.0111 0.0166 0.0001 | 1.97 | 9.885 | 5 |
| 161 | O 17 | 0.0118 −0.0162 −0.0000 | 3.06 | 15.219 | 5 |
| 162 | O 17 | −0.0011 −0.0037 0.0196 | 4.14 | 20.944 | 5 |
| 163 | O 19 | 0.0111 0.0166 0.0001 | 8.12 | 39.326 | 5 |
| 164 | O 19 | 0.0118 −0.0162 −0.0000 | 4.00 | 19.487 | 5 |
| 165 | O 19 | −0.0011 −0.0037 0.0196 | 0.69 | 3.681 | 5 |
| 166 | O 21 | 0.0111 0.0166 0.0001 | 1.34 | 6.995 | 5 |
| 167 | O 21 | 0.0118 −0.0162 −0.0000 | 4.69 | 23.446 | 5 |
| 168 | O 21 | −0.0011 −0.0037 0.0196 | 1.41 | 6.520 | 5 |
| 170 | O 23 | 0.0118 −0.0162 −0.0000 | 4.92 | 24.412 | 5 |
| 171 | O 23 | −0.0011 −0.0037 0.0196 | 1.45 | 7.442 | 5 |
| 172 | O 25 | 0.0111 0.0166 0.0001 | 8.46 | 43.125 | 5 |
| 173 | O 25 | 0.0118 −0.0162 −0.0000 | 3.75 | 19.835 | 5 |
| 174 | O 25 | −0.0011 −0.0037 0.0196 | 1.03 | 5.402 | 5 |
| 175 | O 27 | 0.0111 0.0166 0.0001 | 1.47 | 6.818 | 5 |
| 176 | O 27 | 0.0118 −0.0162 −0.0000 | 5.09 | 25.613 | 5 |
| 177 | O 27 | −0.0011 −0.0037 0.0196 | 1.28 | 6.893 | 5 |
| 178 | O 29 | 0.0111 0.0166 0.0001 | 2.72 | 13.643 | 5 |
| 179 | O 29 | 0.0118 −0.0162 −0.0000 | 1.90 | 9.496 | 5 |
| 180 | O 29 | −0.0011 −0.0037 0.0196 | 2.30 | 11.515 | 5 |
| 181 | O 31 | 0.0111 0.0166 0.0001 | 3.28 | 17.254 | 5 |
| 182 | O 31 | 0.0118 −0.0162 −0.0000 | 11.52 | 55.032 | 5 |
| 183 | O 31 | −0.0011 −0.0037 0.0196 | 1.05 | 5.838 | 5 |
| 184 | O 33 | 0.0111 0.0166 0.0001 | 4.96 | 25.426 | 5 |
| 185 | O 33 | 0.0118 −0.0162 −0.0000 | 1.75 | 9.033 | 5 |
| 186 | O 33 | −0.0011 −0.0037 0.0196 | 1.08 | 6.534 | 5 |
| 187 | O 35 | 0.0111 0.0166 0.0001 | 2.95 | 14.680 | 5 |
| 188 | O 35 | 0.0118 −0.0162 −0.0000 | 1.73 | 8.874 | 5 |
| 189 | O 35 | −0.0011 −0.0037 0.0196 | 2.19 | 10.905 | 5 |
| 190 | O 37 | 0.0111 0.0166 0.0001 | 3.65 | 17.408 | 5 |
| 191 | O 37 | 0.0118 −0.0162 −0.0000 | 12.06 | 62.979 | 5 |
| 192 | O 37 | −0.0011 −0.0037 0.0196 | 1.38 | 6.472 | 5 |
| 193 | O 39 | 0.0111 0.0166 0.0001 | 8.92 | 43.934 | 5 |
| 194 | O 39 | 0.0118 −0.0162 −0.0000 | 5.04 | 27.087 | 5 |
| 195 | O 39 | −0.0011 −0.0037 0.0196 | 1.20 | 5.407 | 5 |
| 196 | O 41 | 0.0111 0.0166 0.0001 | 1.90 | 9.443 | 5 |
| 197 | O 41 | 0.0118 −0.0162 −0.0000 | 4.28 | 21.407 | 5 |
| 198 | O 41 | −0.0011 −0.0037 0.0196 | 0.86 | 5.168 | 5 |
| 199 | O 43 | 0.0111 0.0166 0.0001 | 5.01 | 24.975 | 5 |
| 200 | O 43 | 0.0118 −0.0162 −0.0000 | 3.05 | 15.366 | 5 |
| 201 | O 43 | −0.0011 −0.0037 0.0196 | 1.26 | 6.500 | 5 |
| 202 | O 45 | 0.0111 0.0166 0.0001 | 3.28 | 16.725 | 5 |
| 203 | O 45 | 0.0118 −0.0162 −0.0000 | 6.33 | 31.742 | 5 |
| 204 | O 45 | −0.0011 −0.0037 0.0196 | 1.12 | 5.617 | 5 |
| 205 | O 47 | 0.0111 0.0166 0.0001 | 4.51 | 22.494 | 5 |
| 206 | O 47 | 0.0118 −0.0162 −0.0000 | 2.68 | 13.414 | 5 |
| 207 | O 47 | −0.0011 −0.0037 0.0196 | 1.34 | 6.732 | 5 |
| 208 | O 49 | 0.0111 0.0166 0.0001 | 1.44 | 7.270 | 5 |
| 209 | O 49 | 0.0118 −0.0162 −0.0000 | 2.04 | 10.377 | 5 |
| 210 | O 49 | −0.0011 −0.0037 0.0196 | 5.51 | 27.431 | 5 |
| 211 | O 51 | 0.0111 0.0166 0.0001 | 4.55 | 22.657 | 5 |
| 212 | O 51 | 0.0118 −0.0162 −0.0000 | 1.32 | 6.297 | 5 |
| 213 | O 51 | −0.0011 −0.0037 0.0196 | 2.04 | 10.865 | 5 |
| 214 | O 53 | 0.0111 0.0166 0.0001 | 4.80 | 23.765 | 5 |
| 215 | O 53 | 0.0118 −0.0162 −0.0000 | 13.92 | 71.485 | 5 |
| 216 | O 53 | −0.0011 −0.0037 0.0196 | 2.35 | 11.691 | 5 |
| 217 | Ca 55 | 0.0111 0.0166 0.0001 | 1.75 | 8.601 | 5 |
| 218 | Ca 55 | 0.0118 −0.0162 −0.0000 | 1.82 | 9.188 | 5 |
| 219 | Ca 55 | −0.0011 −0.0037 0.0196 | 1.62 | 8.347 | 5 |
| 220 | Ca 57 | 0.0111 0.0166 0.0001 | 2.47 | 12.142 | 5 |
| 221 | Ca 57 | 0.0118 −0.0162 −0.0000 | 1.66 | 8.351 | 5 |
| 222 | Ca 57 | −0.0011 −0.0037 0.0196 | 1.43 | 6.796 | 5 |
| 223 | Ca 59 | 0.0111 0.0166 0.0001 | 2.00 | 9.985 | 5 |
| 224 | Ca 59 | 0.0118 −0.0162 −0.0000 | 1.73 | 8.615 | 5 |
| 225 | Ca 59 | −0.0011 −0.0037 0.0196 | 1.92 | 9.315 | 5 |
| 226 | Ca 61 | 0.0111 0.0166 0.0001 | 1.94 | 9.165 | 5 |
| 227 | Ca 61 | 0.0118 −0.0162 −0.0000 | 1.28 | 6.618 | 5 |
| 228 | Ca 61 | −0.0011 −0.0037 0.0196 | 1.38 | 6.659 | 5 |
| 229 | Ca 63 | 0.0111 0.0166 0.0001 | 2.72 | 13.701 | 5 |
| 230 | Ca 63 | 0.0118 −0.0162 −0.0000 | 1.61 | 8.004 | 5 |
| 231 | Ca 63 | −0.0011 −0.0037 0.0196 | 1.75 | 8.919 | 5 |
| 232 | Ca 65 | 0.0111 0.0166 0.0001 | 0.96 | 4.943 | 5 |
| 233 | Ca 65 | 0.0118 −0.0162 −0.0000 | 1.70 | 8.439 | 5 |
| 234 | Ca 65 | −0.0011 −0.0037 0.0196 | 1.66 | 8.000 | 5 |
| 235 | Ca 67 | 0.0111 0.0166 0.0001 | 1.20 | 6.176 | 5 |
| 236 | Ca 67 | 0.0118 −0.0162 −0.0000 | 1.75 | 8.341 | 5 |
| 237 | Ca 67 | −0.0011 −0.0037 0.0196 | 1.46 | 7.052 | 5 |
| 238 | Ca 69 | 0.0111 0.0166 0.0001 | 1.86 | 9.029 | 5 |
| 239 | Ca 69 | 0.0118 −0.0162 −0.0000 | 1.70 | 8.713 | 5 |
| 240 | Ca 69 | −0.0011 −0.0037 0.0196 | 1.87 | 8.771 | 5 |
| 241 | Ca 71 | 0.0111 0.0166 0.0001 | 2.08 | 10.563 | 5 |
| 242 | Ca 71 | 0.0118 −0.0162 −0.0000 | 1.19 | 5.859 | 5 |
| 243 | Ca 71 | −0.0011 −0.0037 0.0196 | 1.29 | 6.713 | 5 |
| 244 | Ge 73 | 0.0111 0.0166 0.0001 | 7.62 | 38.990 | 5 |
| 245 | Ge 73 | 0.0118 −0.0162 −0.0000 | 9.22 | 43.051 | 5 |
| 246 | Ge 73 | −0.0011 −0.0037 0.0196 | 8.14 | 40.988 | 5 |
| 247 | Ge 75 | 0.0111 0.0166 0.0001 | 6.56 | 32.064 | 5 |
| 248 | Ge 75 | 0.0118 −0.0162 −0.0000 | 9.75 | 44.954 | 5 |
| 249 | Ge 75 | −0.0011 −0.0037 0.0196 | 7.56 | 38.100 | 5 |
| 250 | Ge 77 | 0.0111 0.0166 0.0001 | 6.85 | 34.060 | 5 |
| 251 | Ge 77 | 0.0118 −0.0162 −0.0000 | 7.18 | 34.190 | 5 |
| 252 | Ge 77 | −0.0011 −0.0037 0.0196 | 6.23 | 29.544 | 5 |
| 253 | Ge 79 | 0.0111 0.0166 0.0001 | 6.94 | 36.607 | 5 |
| 254 | Ge 79 | 0.0118 −0.0162 −0.0000 | 7.35 | 37.764 | 5 |
| 255 | Ge 79 | −0.0011 −0.0037 0.0196 | 6.81 | 34.229 | 5 |
| 256 | Kr 81 | 0.0111 0.0166 0.0001 | 0.20 | 1.125 | 5 |
| 257 | Kr 81 | 0.0118 −0.0162 −0.0000 | 0.31 | 1.379 | 5 |
| 258 | Kr 81 | −0.0011 −0.0037 0.0196 | 0.16 | 0.982 | 5 |
| 259 | Kr 83 | 0.0111 0.0166 0.0001 | 0.11 | 0.604 | 5 |
| 260 | Kr 83 | 0.0118 −0.0162 −0.0000 | 0.08 | 0.535 | 5 |
| 261 | Kr 83 | −0.0011 −0.0037 0.0196 | 0.15 | 0.566 | 5 |
| 262 | Kr 85 | 0.0111 0.0166 0.0001 | 0.17 | 0.615 | 5 |
| 263 | Kr 85 | 0.0118 −0.0162 −0.0000 | 0.04 | 0.614 | 5 |
| 264 | Kr 85 | −0.0011 −0.0037 0.0196 | 0.07 | 0.626 | 5 |
| 265 | Kr 87 | 0.0111 0.0166 0.0001 | 0.18 | 0.617 | 5 |
| 266 | Kr 87 | 0.0118 −0.0162 −0.0000 | 0.04 | 0.626 | 5 |
| 267 | Kr 87 | −0.0011 −0.0037 0.0196 | 0.02 | 0.527 | 5 |
| 268 | Kr 89 | 0.0111 0.0166 0.0001 | 0.23 | 0.864 | 5 |
| 269 | Kr 89 | 0.0118 −0.0162 −0.0000 | 0.08 | 0.781 | 5 |
| 270 | Kr 89 | −0.0011 −0.0037 0.0196 | 0.11 | 0.873 | 5 |

## The run that the report quotes

```
       N       E                     dE             d eps       ncg     rms          rms(c)
DAV:   1    -0.915248418413E+03   -0.91525E+03   -0.81155E-06  5680   0.113E-02    0.227E-03
DAV:   2    -0.915248418707E+03   -0.29444E-06   -0.30157E-06  5664   0.921E-03    0.200E-03
DAV:   3    -0.915248418876E+03   -0.16832E-06   -0.15659E-06  5632   0.522E-03    0.250E-03
DAV:   4    -0.915248419033E+03   -0.15681E-06   -0.98610E-07  5632   0.499E-03    0.284E-03
DAV:   5    -0.915248418949E+03    0.83353E-07   -0.65834E-07  5632   0.387E-03
   1 F= -.91524842E+03 E0= -.91524842E+03  d E =-.612820E-20  mag=    16.0000
```

```
  FREE ENERGIE OF THE ION-ELECTRON SYSTEM (eV)
  ---------------------------------------------------
  free  energy   TOTEN  =      -915.24841895 eV

  energy  without entropy=     -915.24841895  energy(sigma->0) =     -915.24841895
 POSITION                                       TOTAL-FORCE (eV/Angst)
 -----------------------------------------------------------------------------------
     -3.95870     -1.07700     -0.47194        -0.002477     -0.001014     -0.015851
     -9.75348     -1.07805     -0.48194        -0.001357     -0.000944     -0.015915
     -3.02721      0.74896    -11.14255         0.000347      0.001636     -0.001943
     -8.82198      0.74792    -11.15256         0.000334      0.001615     -0.001886
     -5.77120      4.28243     -9.28832         0.003245     -0.005726     -0.000462
     -5.51656     -4.01095     -9.30412         0.003017     -0.005673     -0.000298
     -9.57875      4.29694    -12.61775        -0.000438     -0.002026      0.004634
     -3.78398      4.29798    -12.60775        -0.000427     -0.002029      0.004687
     -0.91637      0.87769    -14.39287        -0.001860      0.004753      0.004806
     -6.71115      0.87664    -14.40287        -0.001920      0.004815      0.004837
     -3.96310      1.19603    -14.00617         0.007601     -0.002078     -0.004553
     -4.21773      9.48942    -13.99036         0.007555     -0.002072     -0.004557
     -5.54274      3.73250     -6.29598        -0.011894      0.012321     -0.003048
     -5.28810     -4.56088     -6.31178        -0.008852      0.016052     -0.005361
     -6.84987      3.94462     -3.53615         0.522217     -1.393679      0.388079
     -6.58345     -4.36492     -3.55197        -0.003088     -0.007086     -0.002104
     -0.17188      1.32345    -11.80949        -0.000351     -0.001125      0.002198
     -5.96665      1.32241    -11.81950        -0.000379     -0.001137      0.002214
     -7.76139      5.56900     -6.94024        -0.008798      0.000085     -0.000362
     -7.50676     -2.72438     -6.95605        -0.009985     -0.001801      0.002587
     -7.66847      3.62728    -14.69109         0.003995     -0.000061     -0.004927
     -1.87369      3.62833    -14.68108         0.004030     -0.000097     -0.004865
     -5.51466      7.12022    -12.85690        -0.001097     -0.000623      0.000915
     -5.26002     -1.17316    -12.87271        -0.001089     -0.000630      0.000958
     -8.10737      4.33361     -6.85544         0.012310     -0.008016      0.002766
     -2.31259      4.33466     -6.84544         0.012249     -0.006198      0.001237
     -5.00923      1.49684     -9.08310        -0.004571     -0.003420      0.003631
    -10.80401      1.49580     -9.09310        -0.004600     -0.003415      0.003670
     -2.16786      0.61791     -8.48501        -0.000371     -0.000397     -0.000735
     -7.96264      0.61687     -8.49501        -0.000518     -0.000599     -0.000513
     -5.77652      7.74538     -6.70514        -0.004449      0.012624      0.009039
     -5.52189     -0.54800     -6.72095        -0.004507      0.012655      0.009058
     -5.02049     -1.84348     -0.16061         0.003786     -0.000803      0.011329
     -5.27512      6.44990     -0.14480         0.002945     -0.001276      0.011247
     -4.49001     -3.90139    -15.26910         0.003584     -0.002076     -0.000078
     -4.74465      4.39199    -15.25329         0.003458     -0.001979      0.000023
     -0.18281      0.45238     -6.20493         0.004418     -0.013813     -0.007663
     -5.97758      0.45133     -6.21494         0.004472     -0.013804     -0.007712
     -5.07697     -3.33660     -6.43726         0.015048     -0.010090     -0.005980
     -5.33161      4.95678     -6.42145         0.016052     -0.005322     -0.007010
     -2.80002     -1.75311     -0.28632         0.004464     -0.003882      0.007870
     -8.59479     -1.75415     -0.29633         0.003716     -0.003318      0.007852
     -4.37351     -1.11649     -9.63530        -0.002061     -0.003455      0.000900
     -4.62815      7.17689     -9.61950        -0.001947     -0.003481      0.000965
     -7.84984      6.20512    -10.25233        -0.000237      0.001871      0.000860
     -7.59521     -2.08826    -10.26813        -0.000248      0.001843      0.000990
     -2.40641     -2.02513    -14.20252         0.001790     -0.000042      0.000665
     -2.66104      6.26825    -14.18671         0.001721     -0.000042      0.000784
     -6.67482      4.03855    -11.87304         0.002219      0.000129     -0.002431
     -0.88005      4.03959    -11.86303         0.002216      0.000143     -0.002316
     -8.48006      3.59649     -9.60783        -0.004179     -0.000495      0.005639
     -2.68528      3.59753     -9.59782        -0.004107     -0.000417      0.005771
     -7.25444      5.02235     -3.83826        -0.517878      1.381720     -0.388772
     -6.99980     -3.27103     -3.85407         0.002791     -0.002304      0.000158
     -2.12673      2.20636    -12.72243        -0.000590     -0.001622      0.002113
     -7.92151      2.20531    -12.73244        -0.000549     -0.001604      0.002133
     -6.70036      8.14835    -10.08386        -0.001013     -0.001999     -0.003033
     -6.44573     -0.14503    -10.09967        -0.000901     -0.001907     -0.003101
     -4.42723     -5.30792    -10.92990         0.000815     -0.000713     -0.003258
     -4.68186      2.98546    -10.91409         0.000744     -0.000726     -0.003250
     -6.84476      2.53373     -8.09040        -0.002282     -0.004358     -0.003243
     -1.04999      2.53478     -8.08039        -0.002374     -0.004745     -0.002833
     -6.26003      5.23682    -13.70260         0.000699      0.000246      0.001334
     -6.00540     -3.05656    -13.71841         0.000674      0.000348      0.001196
     -3.29934     -1.58324    -11.88550         0.001299      0.000407     -0.002756
     -3.55398      6.71014    -11.86969         0.001283      0.000394     -0.002826
     -3.62981     -2.92396     -8.56046        -0.000471      0.003107     -0.001209
     -3.88444      5.36942     -8.54465        -0.000991      0.003091     -0.001681
     -2.68824     -0.07438    -15.31642        -0.000780     -0.003632     -0.006761
     -8.48302     -0.07543    -15.32642        -0.000524     -0.003892     -0.006915
     -0.10458      2.53409    -15.74082         0.001194      0.000898      0.002083
     -5.89935      2.53304    -15.75083         0.001398      0.000822      0.001814
     -5.65394      8.81153    -13.24353        -0.010990      0.022529      0.004263
     -5.39931      0.51815    -13.25933        -0.010988      0.022488      0.004202
     -7.19091      4.59478    -10.30380        -0.027395      0.016667      0.005701
     -1.39613      4.59583    -10.29380        -0.027392      0.016635      0.005457
     -3.60491      0.48895     -9.46290        -0.007538      0.008797     -0.012941
     -9.39968      0.48790     -9.47290        -0.007612      0.008822     -0.013084
     -9.09580      4.59582    -14.30774         0.018722      0.004530      0.002933
     -3.30103      4.59686    -14.29774         0.018775      0.004587      0.002799
     -5.98240      6.95280    -16.76898         0.000211      0.001184      0.002440
     -5.72776     -1.34058    -16.78479         0.000189      0.001384      0.002221
     -6.83147      0.54148     -2.16365         0.001807     -0.000214     -0.001817
     -1.03670      0.54253     -2.15365         0.001785     -0.000762     -0.001702
     -4.03836     -1.63588     -3.76434         0.001012     -0.004155      0.003038
     -4.29299      6.65750     -3.74853         0.002531     -0.005036      0.003169
     -3.76127     -5.17335     -1.95748         0.000834     -0.004635      0.004282
     -4.01590      3.12003     -1.94168        -0.000697     -0.004070      0.002694
     -8.85321      1.67470     -5.27197         0.001609     -0.004229      0.002827
     -3.05844      1.67574     -5.26196         0.001613     -0.004451      0.002681
 -----------------------------------------------------------------------------------
    total drift:                               -0.038874      0.053426      0.001952
```

## Frequencies at the wave vectors that the supercell holds, in THz

(0.500, 0.500, 0.000): 0.12i 0.26 0.52 0.74 0.84 0.95 1.07 1.12 1.20 1.29 1.31 1.36 1.50 1.57 1.62 1.71 1.80 1.90 2.09 2.12 2.17 2.26 2.32 2.38 2.46 2.55 2.58 2.79 2.83 2.84 2.91 2.96 3.02 3.15 3.20 3.30 3.37 3.41 3.51 3.54 3.66 3.72 3.80 3.87 4.10 4.12 4.22 4.35 4.41 4.67 4.77 4.90 4.98 5.07 5.20 5.32 5.38 5.48 5.54 5.61 5.82 5.90 6.05 6.12 6.21 6.30 6.41 6.64 6.77 6.84 7.01 7.19 7.28 7.34 7.40 7.47 7.74 7.92 7.97 8.12 8.24 8.30 8.35 8.51 8.65 9.04 9.11 9.32 9.46 9.50 9.77 9.90 10.22 10.48 10.71 10.90 11.02 11.21 11.34 11.43 11.50 11.93 12.02 12.16 12.52 12.75 12.90 13.26 13.46 13.83 14.64 14.83 19.94 20.08 20.33 20.74 21.02 21.59 21.91 22.19 22.41 22.57 23.00 23.18 23.35 23.42 23.86 24.11 24.42 26.57 32.10 36.51 42.05 47.58 48.38

These are from before the later check of the soft modes' tests.

Further known sources of error: a numerical error that none of the above covers; the phonons' missing dipole–dipole term.
